# A comparison of methods: LiAgH2O2 (part 1 of 2)

The nominal charges in LiAgH2O2 are Li +1, Ag +1, H +1 and O -2.

VASP's OUTCAR for polymorph S1, relaxed in r2SCAN+D3(BJ)
  FREE ENERGIE OF THE ION-ELECTRON SYSTEM (eV)
  ---------------------------------------------------
  free  energy   TOTEN  =       -99.35202586 eV
  energy  without entropy=      -99.35202586  energy(sigma->0) =      -99.35202586
 Edisp (eV)   -0.92267
  in kB      -5.22439    -5.36788    -5.90631     0.21896    -0.36225    -0.22660
  external pressure =       -5.50 kB  Pullay stress =        0.00 kB
 VOLUME and BASIS-vectors are now :
 -----------------------------------------------------------------------------
  energy-cutoff  :      600.00
  volume of cell :      114.53
      direct lattice vectors                 reciprocal lattice vectors
     3.105513911 -0.003489309 -0.000372019     0.322064932  0.043490696  0.068209264
    -0.738412235  5.469154700 -0.000596053     0.000208644  0.182874665  0.026450450
    -1.296879241 -0.974031804  6.744547830     0.000017783  0.000018561  0.148274008
  length of vectors
     3.105515893  5.518777593  6.936826302     0.332068916  0.184777739  0.148274011

VASP's OUTCAR for polymorph S1, relaxed in r2SCAN+D4
  FREE ENERGIE OF THE ION-ELECTRON SYSTEM (eV)
  ---------------------------------------------------
  free  energy   TOTEN  =       -99.04405421 eV
  energy  without entropy=      -99.04405421  energy(sigma->0) =      -99.04405421
  Edisp (eV):   -0.60245
  in kB      -7.06239    -6.90120    -7.33704    -0.44837     0.07904     0.01070
  external pressure =       -7.10 kB  Pullay stress =        0.00 kB
 VOLUME and BASIS-vectors are now :
 -----------------------------------------------------------------------------
  energy-cutoff  :      600.00
  volume of cell :      116.41
      direct lattice vectors                 reciprocal lattice vectors
     3.130086847 -0.009741988 -0.009753591     0.319830889  0.043738155  0.068934867
    -0.755164027  5.504298655  0.011270256     0.000646795  0.181711543  0.026071748
    -1.325460663 -0.965518138  6.762227411     0.000460234 -0.000239763  0.147936244
  length of vectors
     3.130117204  5.555871075  6.958217501     0.330086109  0.183573525  0.147937155

VASP's OUTCAR for polymorph S3, relaxed in r2SCAN+D3(BJ)
  FREE ENERGIE OF THE ION-ELECTRON SYSTEM (eV)
  ---------------------------------------------------
  free  energy   TOTEN  =      -198.71073723 eV
  energy  without entropy=     -198.71073723  energy(sigma->0) =     -198.71073723
 Edisp (eV)   -1.85709
  in kB      -8.05871    -7.86794    -6.37885     0.00000     0.00000    -0.14370
  external pressure =       -7.44 kB  Pullay stress =        0.00 kB
 VOLUME and BASIS-vectors are now :
 -----------------------------------------------------------------------------
  energy-cutoff  :      600.00
  volume of cell :      227.70
      direct lattice vectors                 reciprocal lattice vectors
     1.424431797 -0.000000000 -5.349540356    -0.000041502 -0.000000000 -0.186942999
     0.000000000 -6.029271506  0.000000000     0.000000000 -0.165857517  0.000000000
    -7.059947036  0.000000000  0.001567352    -0.141652496 -0.000000000 -0.037718067
  length of vectors
     5.535936051  6.029271506  7.059947210     0.186943004  0.165857517  0.146588138

VASP's OUTCAR for polymorph S3, relaxed in r2SCAN+D4
  FREE ENERGIE OF THE ION-ELECTRON SYSTEM (eV)
  ---------------------------------------------------
  free  energy   TOTEN  =      -198.08397359 eV
  energy  without entropy=     -198.08397359  energy(sigma->0) =     -198.08397359
  Edisp (eV):   -1.21255
  in kB      -8.17590    -8.02016    -6.62882     0.00000     0.00000    -0.11316
  external pressure =       -7.61 kB  Pullay stress =        0.00 kB
 VOLUME and BASIS-vectors are now :
 -----------------------------------------------------------------------------
  energy-cutoff  :      600.00
  volume of cell :      230.63
      direct lattice vectors                 reciprocal lattice vectors
     1.427673454  0.000000000 -5.388714697    -0.000069790  0.000000000 -0.185591499
     0.000000000 -6.052566730  0.000000000     0.000000000 -0.165219162  0.000000000
    -7.071927447  0.000000000  0.002659315    -0.141418255  0.000000000 -0.037467021
  length of vectors
     5.574629815  6.052566730  7.071927947     0.185591512  0.165219162  0.146297302

VASP's OUTCAR for polymorph S3, relaxed in r2SCAN+rVV10
  FREE ENERGIE OF THE ION-ELECTRON SYSTEM (eV)
  ---------------------------------------------------
  free  energy   TOTEN  =      -192.51223424 eV
  energy  without entropy=     -192.51223424  energy(sigma->0) =     -192.51223424
  in kB      -9.15777    -8.69470    -6.52913     0.00000     0.00000    -0.05505
  external pressure =       -8.13 kB  Pullay stress =        0.00 kB
 VOLUME and BASIS-vectors are now :
 -----------------------------------------------------------------------------
  energy-cutoff  :      600.00
  volume of cell :      228.79
      direct lattice vectors                 reciprocal lattice vectors
     1.453426494  0.000000000 -5.347424422     0.000948449 -0.000000000 -0.186748128
    -0.000000000 -6.039215033  0.000000000     0.000000000 -0.165584433  0.000000000
    -7.074755695 -0.000000000 -0.035930991    -0.141152789  0.000000000 -0.038365237
  length of vectors
     5.541425495  6.039215033  7.074846937     0.186750536  0.165584433  0.146273720

VASP's OUTCAR for polymorph F2, relaxed in r2SCAN+D3(BJ)
  FREE ENERGIE OF THE ION-ELECTRON SYSTEM (eV)
  ---------------------------------------------------
  free  energy   TOTEN  =      -397.22462143 eV
  energy  without entropy=     -397.22462143  energy(sigma->0) =     -397.22462143
 Edisp (eV)   -3.60433
  in kB      -8.72541    -7.52891    -9.39516     0.22596    -0.09391     0.21443
  external pressure =       -8.55 kB  Pullay stress =        0.00 kB
 VOLUME and BASIS-vectors are now :
 -----------------------------------------------------------------------------
  energy-cutoff  :      600.00
  volume of cell :      469.04
      direct lattice vectors                 reciprocal lattice vectors
     3.119031547 -0.000650268 -0.000697592     0.320618243  0.020964510  0.006855526
    -0.728242976 11.138053305 -0.002310681     0.000021392  0.089786174  0.011951076
    -0.171191785 -1.797168743 13.502095420     0.000016569  0.000016449  0.074064978
  length of vectors
     3.119031693 11.161835628 13.622250286     0.321376052  0.090578064  0.074064981

VASP's OUTCAR for polymorph F2, relaxed in r2SCAN+D4
  FREE ENERGIE OF THE ION-ELECTRON SYSTEM (eV)
  ---------------------------------------------------
  free  energy   TOTEN  =      -396.02122010 eV
  energy  without entropy=     -396.02122010  energy(sigma->0) =     -396.02122010
  Edisp (eV):   -2.37089
  in kB      -8.41947    -7.48954    -9.25251     0.22856    -0.17856     0.22798
  external pressure =       -8.39 kB  Pullay stress =        0.00 kB
 VOLUME and BASIS-vectors are now :
 -----------------------------------------------------------------------------
  energy-cutoff  :      600.00
  volume of cell :      474.49
      direct lattice vectors                 reciprocal lattice vectors
     3.134701404 -0.001480716  0.000731682     0.319016429  0.017291687  0.005952468
    -0.606901996 11.195434337  0.003991106     0.000039451  0.089320080  0.011738830
    -0.155962100 -1.776815057 13.520207429    -0.000017276 -0.000027303  0.073959575
  length of vectors
     3.134701839 11.211872990 13.637353294     0.319540164  0.090088170  0.073959582

VASP's OUTCAR for polymorph F2, relaxed in r2SCAN+rVV10
  FREE ENERGIE OF THE ION-ELECTRON SYSTEM (eV)
  ---------------------------------------------------
  free  energy   TOTEN  =      -384.82147115 eV
  energy  without entropy=     -384.82147115  energy(sigma->0) =     -384.82147115
  in kB      -9.54384    -8.48743   -10.62783     0.40553    -0.25802     0.33451
  external pressure =       -9.55 kB  Pullay stress =        0.00 kB
 VOLUME and BASIS-vectors are now :
 -----------------------------------------------------------------------------
  energy-cutoff  :      600.00
  volume of cell :      472.00
      direct lattice vectors                 reciprocal lattice vectors
     3.125033800 -0.015300157 -0.004490992     0.320098119  0.018798758  0.006639242
    -0.655939399 11.169762089 -0.001910438     0.000455432  0.089556186  0.011805014
    -0.175898990 -1.782157374 13.526737622     0.000106340  0.000018890  0.073931527
  length of vectors
     3.125074482 11.189005553 13.644766618     0.320718379  0.090332033  0.073931606

VASP's OUTCAR for polymorph S2, relaxed in r2SCAN+D3(BJ)
  FREE ENERGIE OF THE ION-ELECTRON SYSTEM (eV)
  ---------------------------------------------------
  free  energy   TOTEN  =      -198.81709130 eV
  energy  without entropy=     -198.81709130  energy(sigma->0) =     -198.81709130
 Edisp (eV)   -1.91761
  in kB      -9.01734    -8.89785    -6.47932     0.00000     0.00000     0.42408
  external pressure =       -8.13 kB  Pullay stress =        0.00 kB
 VOLUME and BASIS-vectors are now :
 -----------------------------------------------------------------------------
  energy-cutoff  :      600.00
  volume of cell :      220.52
      direct lattice vectors                 reciprocal lattice vectors
     1.660897237  0.000000000 -5.301031590    -0.000305089 -0.000000000 -0.188738117
     0.000000000 -5.864475319  0.000000000     0.000000000 -0.170518238  0.000000000
    -7.097146968 -0.000000000  0.011472295    -0.140973088 -0.000000000 -0.044169103
  length of vectors
     5.555134161  5.864475319  7.097156240     0.188738364  0.170518238  0.147730569

VASP's OUTCAR for polymorph S2, relaxed in r2SCAN+D4
  FREE ENERGIE OF THE ION-ELECTRON SYSTEM (eV)
  ---------------------------------------------------
  free  energy   TOTEN  =      -198.16627344 eV
  energy  without entropy=     -198.16627344  energy(sigma->0) =     -198.16627344
  Edisp (eV):   -1.25027
  in kB      -8.65194    -8.68615    -6.15717     0.00000     0.00000     0.30868
  external pressure =       -7.83 kB  Pullay stress =        0.00 kB
 VOLUME and BASIS-vectors are now :
 -----------------------------------------------------------------------------
  energy-cutoff  :      600.00
  volume of cell :      222.98
      direct lattice vectors                 reciprocal lattice vectors
     1.662775075  0.000000000 -5.333286172    -0.000301692 -0.000000000 -0.187595717
     0.000000000 -5.887098330  0.000000000     0.000000000 -0.169862969  0.000000000
    -7.105358622 -0.000000000  0.011426853    -0.140809451 -0.000000000 -0.043900597
  length of vectors
     5.586480318  5.887098330  7.105367810     0.187595960  0.169862969  0.147494284

VASP's OUTCAR for polymorph S19, relaxed in r2SCAN+D3(BJ)
  FREE ENERGIE OF THE ION-ELECTRON SYSTEM (eV)
  ---------------------------------------------------
  free  energy   TOTEN  =      -198.63348977 eV
  energy  without entropy=     -198.63348977  energy(sigma->0) =     -198.63348977
 Edisp (eV)   -1.86227
  in kB      -6.80429    -7.48193    -6.22493     0.00000     0.00000    -0.04858
  external pressure =       -6.84 kB  Pullay stress =        0.00 kB
 VOLUME and BASIS-vectors are now :
 -----------------------------------------------------------------------------
  energy-cutoff  :      600.00
  volume of cell :      227.16
      direct lattice vectors                 reciprocal lattice vectors
     1.177197426  0.000000000 -4.855272246    -0.000326424  0.000000000 -0.206040818
     0.000000000 -6.741349260  0.000000000     0.000000000 -0.148338257  0.000000000
    -6.942929081  0.000000000  0.010999478    -0.144086776  0.000000000 -0.034934927
  length of vectors
     4.995944592  6.741349260  6.942937794     0.206041077  0.148338257  0.148261418

VASP's OUTCAR for polymorph S19, relaxed in r2SCAN+D4
  FREE ENERGIE OF THE ION-ELECTRON SYSTEM (eV)
  ---------------------------------------------------
  free  energy   TOTEN  =      -198.00629434 eV
  energy  without entropy=     -198.00629434  energy(sigma->0) =     -198.00629434
  Edisp (eV):   -1.21962
  in kB      -6.15474    -6.83779    -5.75133     0.00000     0.00000     0.06123
  external pressure =       -6.25 kB  Pullay stress =        0.00 kB
 VOLUME and BASIS-vectors are now :
 -----------------------------------------------------------------------------
  energy-cutoff  :      600.00
  volume of cell :      229.56
      direct lattice vectors                 reciprocal lattice vectors
     1.180788437  0.000000000 -4.881002455    -0.000408000  0.000000000 -0.204974648
     0.000000000 -6.768104408  0.000000000     0.000000000 -0.147751858  0.000000000
    -6.952443265  0.000000000  0.013838779    -0.143903621  0.000000000 -0.034812466
  length of vectors
     5.021797118  6.768104408  6.952457038     0.204975054  0.147751858  0.148054584

VASP's OUTCAR for polymorph S19, relaxed in r2SCAN+rVV10
  FREE ENERGIE OF THE ION-ELECTRON SYSTEM (eV)
  ---------------------------------------------------
  free  energy   TOTEN  =      -192.43462864 eV
  energy  without entropy=     -192.43462864  energy(sigma->0) =     -192.43462864
  in kB      -5.36313    -6.98477    -6.74755     0.00000     0.00000     0.10556
  external pressure =       -6.37 kB  Pullay stress =        0.00 kB
 VOLUME and BASIS-vectors are now :
 -----------------------------------------------------------------------------
  energy-cutoff  :      600.00
  volume of cell :      227.79
      direct lattice vectors                 reciprocal lattice vectors
     1.183833344 -0.000000000 -4.860123855     0.000593328  0.000000000 -0.205611550
     0.000000000 -6.744011262  0.000000000    -0.000000000 -0.148279705  0.000000000
    -6.944735569  0.000000000 -0.020040239    -0.143892822 -0.000000000 -0.035049543
  length of vectors
     5.002226032  6.744011262  6.944764484     0.205612406  0.148279705  0.148100016

VASP's OUTCAR for polymorph S24, relaxed in r2SCAN+D3(BJ)
  FREE ENERGIE OF THE ION-ELECTRON SYSTEM (eV)
  ---------------------------------------------------
  free  energy   TOTEN  =      -198.62090264 eV
  energy  without entropy=     -198.62090264  energy(sigma->0) =     -198.62090264
 Edisp (eV)   -1.86549
  in kB      -6.38627    -7.30583    -6.50973    -0.01166     0.19072     0.14576
  external pressure =       -6.73 kB  Pullay stress =        0.00 kB
 VOLUME and BASIS-vectors are now :
 -----------------------------------------------------------------------------
  energy-cutoff  :      600.00
  volume of cell :      226.82
      direct lattice vectors                 reciprocal lattice vectors
     4.998836809 -0.003937963  0.003906172     0.200026130  0.000473867  0.026594435
    -0.015372824  6.746216376 -0.004581452     0.000088738  0.148255821  0.035901534
    -0.890423116 -1.628279198  6.726199510    -0.000116103  0.000100707  0.148681376
  length of vectors
     4.998839886  6.746235447  6.977528669     0.201786871  0.152540868  0.148681455

VASP's OUTCAR for polymorph S24, relaxed in r2SCAN+D4
  FREE ENERGIE OF THE ION-ELECTRON SYSTEM (eV)
  ---------------------------------------------------
  free  energy   TOTEN  =      -197.99260555 eV
  energy  without entropy=     -197.99260555  energy(sigma->0) =     -197.99260555
  Edisp (eV):   -1.21930
  in kB      -6.58835    -7.31790    -6.51707    -0.12426     0.21623     0.10420
  external pressure =       -6.81 kB  Pullay stress =        0.00 kB
 VOLUME and BASIS-vectors are now :
 -----------------------------------------------------------------------------
  energy-cutoff  :      600.00
  volume of cell :      229.64
      direct lattice vectors                 reciprocal lattice vectors
     5.030888750 -0.004594543  0.001565870     0.198764194  0.000495987  0.026649455
    -0.016325120  6.776764521 -0.004365554     0.000123629  0.147586432  0.035843809
    -0.899114397 -1.635306326  6.736454427    -0.000046122  0.000095528  0.148463076
  length of vectors
     5.030891092  6.776785590  6.990168219     0.200543373  0.151876755  0.148463114

VASP's OUTCAR for polymorph S24, relaxed in r2SCAN+rVV10
  FREE ENERGIE OF THE ION-ELECTRON SYSTEM (eV)
  ---------------------------------------------------
  free  energy   TOTEN  =      -192.42035210 eV
  energy  without entropy=     -192.42035210  energy(sigma->0) =     -192.42035210
  in kB      -4.90023    -6.67816    -6.32902    -0.50042     0.00118     0.44329
  external pressure =       -5.97 kB  Pullay stress =        0.00 kB
 VOLUME and BASIS-vectors are now :
 -----------------------------------------------------------------------------
  energy-cutoff  :      600.00
  volume of cell :      227.28
      direct lattice vectors                 reciprocal lattice vectors
     4.996246196  0.001222877  0.007848413     0.200107710  0.000344638  0.027036441
    -0.011697339  6.756267714  0.000453509    -0.000092421  0.148008152  0.035773117
    -0.906681506 -1.627540756  6.731465516    -0.000233305 -0.000010373  0.148522128
  length of vectors
     4.996252510  6.756277855  6.984524913     0.201926183  0.152269949  0.148522312

VASP's OUTCAR for polymorph F1-7, relaxed in r2SCAN+D3(BJ)
  FREE ENERGIE OF THE ION-ELECTRON SYSTEM (eV)
  ---------------------------------------------------
  free  energy   TOTEN  =      -297.93039318 eV
  energy  without entropy=     -297.93039318  energy(sigma->0) =     -297.93039318
 Edisp (eV)   -2.79856
  in kB      -6.58552    -4.91876    -5.92651     0.15302    -0.07109    -0.36744
  external pressure =       -5.81 kB  Pullay stress =        0.00 kB
 VOLUME and BASIS-vectors are now :
 -----------------------------------------------------------------------------
  energy-cutoff  :      600.00
  volume of cell :      340.07
      direct lattice vectors                 reciprocal lattice vectors
     3.118329752 -0.004920178 -0.001770051     0.320620166 -0.037385169 -0.009408984
     0.632492201  5.423473929  0.003429292     0.000289003  0.184352047 -0.003298626
     0.631809468  0.358734487 20.104137868     0.000028179 -0.000034738  0.049740738
  length of vectors
     3.118334136  5.460231460 20.117262067     0.322929514  0.184381782  0.049740758

VASP's OUTCAR for polymorph F1-7, relaxed in r2SCAN+D4
  FREE ENERGIE OF THE ION-ELECTRON SYSTEM (eV)
  ---------------------------------------------------
  free  energy   TOTEN  =      -296.99415131 eV
  energy  without entropy=     -296.99415131  energy(sigma->0) =     -296.99415131
  Edisp (eV):   -1.82635
  in kB      -8.75338    -7.14497    -8.08600     0.27044    -0.05137    -0.23295
  external pressure =       -7.99 kB  Pullay stress =        0.00 kB
 VOLUME and BASIS-vectors are now :
 -----------------------------------------------------------------------------
  energy-cutoff  :      600.00
  volume of cell :      345.96
      direct lattice vectors                 reciprocal lattice vectors
     3.141494131  0.007268658 -0.008982922     0.318383677 -0.038350386 -0.008716946
     0.658482590  5.468238631 -0.006762889    -0.000431816  0.182922532 -0.002999599
     0.591440819  0.331702648 20.142855377     0.000141842  0.000044313  0.049640500
  length of vectors
     3.141515383  5.507747160 20.154266338     0.320803527  0.182947634  0.049640722

VASP's OUTCAR for polymorph F1-7, relaxed in r2SCAN+rVV10
  FREE ENERGIE OF THE ION-ELECTRON SYSTEM (eV)
  ---------------------------------------------------
  free  energy   TOTEN  =      -288.62814460 eV
  energy  without entropy=     -288.62814460  energy(sigma->0) =     -288.62814460
  in kB      -8.04240    -5.93075    -7.81825    -0.01610     0.17222    -0.56504
  external pressure =       -7.26 kB  Pullay stress =        0.00 kB
 VOLUME and BASIS-vectors are now :
 -----------------------------------------------------------------------------
  energy-cutoff  :      600.00
  volume of cell :      342.33
      direct lattice vectors                 reciprocal lattice vectors
     3.123743177 -0.031321794  0.016337592     0.319760087 -0.040962921 -0.008044092
     0.696635573  5.433975427  0.020480154     0.001856479  0.183799077 -0.002585774
     0.542389729  0.277933555 20.145172724    -0.000261211 -0.000153635  0.049648836
  length of vectors
     3.123942927  5.478486059 20.154389540     0.322473536  0.183826640  0.049649761

VASP's OUTCAR for polymorph S10, relaxed in r2SCAN+D3(BJ)
  FREE ENERGIE OF THE ION-ELECTRON SYSTEM (eV)
  ---------------------------------------------------
  free  energy   TOTEN  =      -198.78894375 eV
  energy  without entropy=     -198.78894375  energy(sigma->0) =     -198.78894375
 Edisp (eV)   -1.91611
  in kB      -7.42471   -10.00729    -9.63397    -0.07616     0.14659    -0.39306
  external pressure =       -9.02 kB  Pullay stress =        0.00 kB
 VOLUME and BASIS-vectors are now :
 -----------------------------------------------------------------------------
  energy-cutoff  :      600.00
  volume of cell :      220.73
      direct lattice vectors                 reciprocal lattice vectors
     5.564948062  0.001234399 -0.001315307     0.179700366  0.000185002  0.017816695
    -0.006108321  5.875702713  0.000597956    -0.000028849  0.170188546  0.037662494
    -0.667773673 -1.494039046  6.750723111     0.000035015 -0.000015039  0.148132414
  length of vectors
     5.564948354  5.875705919  6.946246244     0.180581534  0.174306069  0.148132419

VASP's OUTCAR for polymorph S10, relaxed in r2SCAN+D4
  FREE ENERGIE OF THE ION-ELECTRON SYSTEM (eV)
  ---------------------------------------------------
  free  energy   TOTEN  =      -198.13595179 eV
  energy  without entropy=     -198.13595179  energy(sigma->0) =     -198.13595179
  Edisp (eV):   -1.24924
  in kB      -6.73185    -9.17074    -8.82993    -0.04431     0.14070    -0.39254
  external pressure =       -8.24 kB  Pullay stress =        0.00 kB
 VOLUME and BASIS-vectors are now :
 -----------------------------------------------------------------------------
  energy-cutoff  :      600.00
  volume of cell :      223.11
      direct lattice vectors                 reciprocal lattice vectors
     5.597013176 -0.003028167 -0.009597219     0.178697180  0.000151110  0.017714956
    -0.005466309  5.899133544  0.004820703     0.000156381  0.169485738  0.037722701
    -0.668601873 -1.503355332  6.757253193     0.000253689 -0.000120698  0.147987375
  length of vectors
     5.597022223  5.899138046  6.954680182     0.179573174  0.173633068  0.147987642

VASP's OUTCAR for polymorph S10, relaxed in r2SCAN+rVV10
  FREE ENERGIE OF THE ION-ELECTRON SYSTEM (eV)
  ---------------------------------------------------
  free  energy   TOTEN  =      -192.59133497 eV
  energy  without entropy=     -192.59133497  energy(sigma->0) =     -192.59133497
  in kB      -6.77591    -8.81061    -7.90522    -0.10287     0.30606    -0.34287
  external pressure =       -7.83 kB  Pullay stress =        0.00 kB
 VOLUME and BASIS-vectors are now :
 -----------------------------------------------------------------------------
  energy-cutoff  :      600.00
  volume of cell :      221.25
      direct lattice vectors                 reciprocal lattice vectors
     5.569054951  0.005864945  0.004969221     0.179547699  0.000284674  0.017574129
    -0.008442742  5.881648965 -0.009017779    -0.000212678  0.170077714  0.037615308
    -0.658948784 -1.495112488  6.756429371    -0.000132338  0.000226793  0.148044451
  length of vectors
     5.569060256  5.881661938  6.951180669     0.180405951  0.174187788  0.148044684

VASP's OUTCAR for polymorph S33, relaxed in r2SCAN+D3(BJ)
  FREE ENERGIE OF THE ION-ELECTRON SYSTEM (eV)
  ---------------------------------------------------
  free  energy   TOTEN  =      -397.37786712 eV
  energy  without entropy=     -397.37786712  energy(sigma->0) =     -397.37786712
 Edisp (eV)   -3.80885
  in kB      -6.13830    -7.78517    -7.99769    -0.60595    -0.11828    -0.04465
  external pressure =       -7.31 kB  Pullay stress =        0.00 kB
 VOLUME and BASIS-vectors are now :
 -----------------------------------------------------------------------------
  energy-cutoff  :      600.00
  volume of cell :      444.09
      direct lattice vectors                 reciprocal lattice vectors
     5.547069034  0.001994026 -0.003117989     0.180294083 -0.054875235 -0.001827288
     2.062221278  6.775442411  0.001259377    -0.000053439  0.147608228 -0.000671260
     0.136139887  0.053789154 11.817254920     0.000047576 -0.000030210  0.084621611
  length of vectors
     5.547070268  7.082328576 11.818161498     0.188469061  0.147609764  0.084621630

VASP's OUTCAR for polymorph S33, relaxed in r2SCAN+D4
  FREE ENERGIE OF THE ION-ELECTRON SYSTEM (eV)
  ---------------------------------------------------
  free  energy   TOTEN  =      -396.08693849 eV
  energy  without entropy=     -396.08693849  energy(sigma->0) =     -396.08693849
  Edisp (eV):   -2.47491
  in kB      -7.50561    -9.50973    -9.66956    -0.47691    -0.10039    -0.01063
  external pressure =       -8.89 kB  Pullay stress =        0.00 kB
 VOLUME and BASIS-vectors are now :
 -----------------------------------------------------------------------------
  energy-cutoff  :      600.00
  volume of cell :      450.72
      direct lattice vectors                 reciprocal lattice vectors
     5.587852486 -0.008315191 -0.001365447     0.178878186 -0.054420193 -0.001881781
     2.064777693  6.786850446  0.001049613     0.000219002  0.147277224 -0.000648923
     0.140832039  0.052133387 11.879527302     0.000020541 -0.000019268  0.084178275
  length of vectors
     5.587858839  7.093986679 11.880476441     0.186982630  0.147278816  0.084178279

VASP's OUTCAR for polymorph S33, relaxed in r2SCAN+rVV10
  FREE ENERGIE OF THE ION-ELECTRON SYSTEM (eV)
  ---------------------------------------------------
  free  energy   TOTEN  =      -384.98271131 eV
  energy  without entropy=     -384.98271131  energy(sigma->0) =     -384.98271131
  in kB      -6.65472    -8.48136    -8.73505    -0.56648    -0.08093    -0.04485
  external pressure =       -7.96 kB  Pullay stress =        0.00 kB
 VOLUME and BASIS-vectors are now :
 -----------------------------------------------------------------------------
  energy-cutoff  :      600.00
  volume of cell :      446.11
      direct lattice vectors                 reciprocal lattice vectors
     5.552653000  0.001602533 -0.003030155     0.180108901 -0.054760788 -0.001824679
     2.063816749  6.787864944  0.001608029    -0.000042891  0.147334930 -0.000676901
     0.136467276  0.054422490 11.837013202     0.000046112 -0.000034033  0.084480396
  length of vectors
     5.552654058  7.094677770 11.837924931     0.188258571  0.147336491  0.084480415
